# Ordering by a cluster expansion and Monte Carlo: Ca3Sc2Cr2S3F18

DFT here is VASP in r²SCAN+rVV10.

## The cells

The lattice of Ca3Sc2Cr2S3F18 (F3), in its primitive cell (Å, degrees and fractional coordinates), with the shared sites' fillings Sc 0.5, Cr 0.5
P1; a 6.438, b 11.349, c 11.700, α 75.3, β 81.8, γ 86.9
Sc/Cr 0.395 0.029 0.867
Sc/Cr 0.888 0.879 0.011
Sc/Cr 0.464 0.126 0.522
Ca 0.895 0.515 0.095
Sc/Cr 0.137 0.330 0.884
Sc/Cr 0.630 0.922 0.305
Ca 0.100 0.075 0.178
Ca 0.651 0.198 0.019
Ca 0.620 0.337 0.710
Ca 0.124 0.745 0.307
Sc/Cr 0.960 0.255 0.443
Sc/Cr 0.417 0.355 0.226
Sc/Cr 0.691 0.572 0.386
Ca 0.219 0.454 0.532
S 0.166 0.689 0.606
S 0.723 0.592 0.796
S 0.827 0.893 0.686
S 0.473 0.701 0.801
S 0.419 0.778 0.629
S 0.971 0.746 0.749
F 0.013 0.248 0.044
F 0.698 0.080 0.207
F 0.064 0.483 0.923
F 0.536 0.991 0.444
F 0.532 0.235 0.361
F 0.335 0.912 0.288
F 0.793 0.400 0.383
F 0.202 0.365 0.374
F 0.098 0.852 0.123
F 0.625 0.914 0.928
F 0.942 0.324 0.584
F 0.954 0.583 0.456
F 0.985 0.198 0.306
F 0.353 0.216 0.172
F 0.568 0.497 0.550
F 0.214 0.455 0.142
F 0.260 0.411 0.722
F 0.658 0.747 0.390
F 0.377 0.605 0.378
F 0.854 0.324 0.841
F 0.927 0.915 0.325
F 0.432 0.330 0.908
F 0.560 0.503 0.231
F 0.208 0.174 0.832
F 0.153 0.918 0.893
F 0.620 0.146 0.823
F 0.170 0.132 0.504
F 0.658 0.363 0.102
F 0.883 0.712 0.004
F 0.757 0.140 0.537
F 0.687 0.858 0.161
F 0.422 0.034 0.691
F 0.370 0.063 0.025
F 0.899 0.048 0.013
F 0.897 0.626 0.243
F 0.427 0.274 0.579

The last line of VASP's OSZICAR on the fine mesh, in eV for the primitive cell
O1, 56 atoms: 1 F= -.53064253E+03 E0= -.53064253E+03  d E =-.393789E-32  mag=    11.9999
O2, 56 atoms: 1 F= -.53058614E+03 E0= -.53058614E+03  d E =-.141390E-40  mag=    12.0001
O3, 56 atoms: 1 F= -.53057160E+03 E0= -.53057160E+03  d E =-.321802E-45  mag=    11.9996
O4, 56 atoms: 1 F= -.53047470E+03 E0= -.53047470E+03  d E =-.361591E-14  mag=    12.0000
O5, 56 atoms: 1 F= -.53032922E+03 E0= -.53032922E+03  d E =-.128319E-40  mag=    12.0006
O6, 56 atoms: 1 F= -.53026496E+03 E0= -.53026496E+03  d E =-.423546E-45  mag=    11.9994
O7, 56 atoms: 1 F= -.53024282E+03 E0= -.53024282E+03  d E =-.244667E-28  mag=    11.9992
O8, 56 atoms: 1 F= -.53015141E+03 E0= -.53015141E+03  d E =-.142899E-18  mag=    12.0013
O9, 56 atoms: 1 F= -.53014137E+03 E0= -.53014137E+03  d E =-.832904E-27  mag=    11.9997
O10, 56 atoms: 1 F= -.53005471E+03 E0= -.53005471E+03  d E =-.279201E-18  mag=    12.0003

Orderings in DFT, in meV per atom from the lowest. Those without an earlier name are named O with their rank
| Ordering | Atoms | Space group | Volume (Å³/atom) | Gap in r²SCAN+rVV10 (eV) | DFT | Predicted with it left out |
| --- | --- | --- | --- | --- | --- | --- |
| O1 | 56 | P1 | 14.46 | 2.273 | 0.00 | −0.13 |
| O2 | 56 | P1 | 14.48 | 2.293 | 1.01 | 1.52 |
| O3 | 56 | P1 | 14.51 | 2.275 | 1.27 | 1.80 |
| O4 | 56 | P1 | 14.45 | 2.203 | 3.00 | 2.01 |
| O5 | 56 | P1 | 14.56 | 2.276 | 5.59 | 5.82 |
| O6 | 56 | P1 | 14.41 | 2.307 | 6.74 | 7.74 |
| O7 | 56 | P1 | 14.45 | 2.313 | 7.14 | 5.97 |
| O8 | 56 | P1 | 14.50 | 2.328 | 8.77 | 8.05 |
| O9 | 56 | P1 | 14.59 | 2.134 | 8.95 | 8.44 |
| O10 | 56 | P1 | 14.49 | 2.244 | 10.50 | 10.71 |

## The lowest new orderings as DFT relaxed them

O1: a 6.438, b 11.233, c 11.671, α 75.9, β 81.6, γ 87.1
Sc 0.393 0.028 0.862
Sc 0.886 0.875 0.014
Cr 0.467 0.131 0.518
Ca 0.902 0.511 0.094
Cr 0.136 0.330 0.883
Cr 0.626 0.926 0.306
Ca 0.097 0.076 0.176
Ca 0.650 0.199 0.016
Ca 0.617 0.342 0.711
Ca 0.116 0.751 0.316
Cr 0.971 0.253 0.449
Sc 0.416 0.356 0.226
Sc 0.681 0.571 0.378
Ca 0.207 0.457 0.538
S 0.172 0.695 0.597
S 0.720 0.585 0.797
S 0.820 0.891 0.688
S 0.473 0.695 0.801
S 0.425 0.779 0.629
S 0.974 0.747 0.745
F 0.018 0.253 0.042
F 0.694 0.082 0.208
F 0.075 0.482 0.921
F 0.535 0.991 0.447
F 0.523 0.230 0.361
F 0.335 0.922 0.288
F 0.794 0.389 0.390
F 0.199 0.367 0.381
F 0.099 0.859 0.129
F 0.616 0.909 0.934
F 0.940 0.319 0.591
F 0.940 0.586 0.460
F 0.998 0.202 0.308
F 0.356 0.218 0.162
F 0.557 0.497 0.548
F 0.215 0.467 0.146
F 0.254 0.412 0.726
F 0.638 0.753 0.389
F 0.357 0.604 0.377
F 0.858 0.326 0.844
F 0.915 0.921 0.330
F 0.424 0.331 0.909
F 0.588 0.505 0.236
F 0.203 0.179 0.832
F 0.153 0.910 0.890
F 0.626 0.149 0.819
F 0.173 0.128 0.507
F 0.662 0.368 0.095
F 0.876 0.704 0.000
F 0.758 0.140 0.531
F 0.684 0.859 0.169
F 0.423 0.036 0.681
F 0.369 0.065 0.024
F 0.900 0.052 0.009
F 0.913 0.629 0.240
F 0.424 0.273 0.579
Energy 0.00 meV per atom.

O2: a 6.435, b 11.333, c 11.598, α 75.3, β 82.3, γ 87.9
Cr 0.389 0.040 0.864
Sc 0.874 0.885 0.003
Cr 0.461 0.131 0.528
Ca 0.897 0.516 0.086
Cr 0.140 0.328 0.883
Sc 0.623 0.928 0.309
Ca 0.096 0.072 0.176
Ca 0.653 0.201 0.015
Ca 0.619 0.345 0.711
Ca 0.096 0.750 0.317
Cr 0.971 0.252 0.452
Sc 0.409 0.349 0.227
Sc 0.683 0.564 0.374
Ca 0.210 0.458 0.536
S 0.175 0.694 0.597
S 0.727 0.582 0.798
S 0.831 0.888 0.696
S 0.487 0.694 0.799
S 0.436 0.777 0.625
S 0.988 0.745 0.747
F 0.023 0.251 0.042
F 0.720 0.087 0.203
F 0.078 0.479 0.919
F 0.515 0.996 0.453
F 0.512 0.227 0.367
F 0.322 0.913 0.292
F 0.793 0.384 0.387
F 0.200 0.367 0.383
F 0.070 0.866 0.132
F 0.599 0.919 0.919
F 0.939 0.320 0.592
F 0.945 0.576 0.458
F 0.013 0.200 0.311
F 0.366 0.206 0.165
F 0.560 0.496 0.546
F 0.202 0.452 0.145
F 0.258 0.413 0.726
F 0.687 0.745 0.376
F 0.362 0.613 0.375
F 0.861 0.325 0.843
F 0.924 0.925 0.341
F 0.426 0.332 0.911
F 0.574 0.502 0.236
F 0.204 0.179 0.827
F 0.162 0.924 0.894
F 0.614 0.152 0.823
F 0.166 0.129 0.520
F 0.659 0.367 0.098
F 0.871 0.713 0.996
F 0.755 0.139 0.534
F 0.667 0.869 0.155
F 0.425 0.033 0.693
F 0.366 0.064 0.021
F 0.893 0.059 0.998
F 0.916 0.621 0.235
F 0.426 0.274 0.584
Energy 1.01 meV per atom.

## Every temperature

Canonical Monte Carlo (mchammer), cooling 16 boxes of 6×6×6 cells with 1728 shared sites, for about 90 kept sweeps at each temperature. Energies are from the lowest ordering in DFT, and ± is the standard error over the boxes. Vibrations are left out. The random limit, as the mean of 60 random fillings of one box, has 11.41 meV per atom (its height over that ordering's fitted energy varies by ± 0.70 over refits), and an entropy of 0.0990 k per atom, from which the rest is integrated. Its error grows on cooling, and can take it below zero
| T (K) | Energy (meV/atom) | Heat capacity (k per shared site) | Entropy (k/atom) | Free energy (meV/atom) |
| --- | --- | --- | --- | --- |
| 40000 | 10.79 ± 0.01 | 0.001 ± 0.000 | 0.0989 | −330.22 |
| 16000 | 10.05 ± 0.01 | 0.006 ± 0.000 | 0.0986 | −125.84 |
| 9000 | 9.08 ± 0.02 | 0.019 ± 0.001 | 0.0976 | −66.60 |
| 6000 | 8.01 ± 0.01 | 0.040 ± 0.002 | 0.0959 | −41.55 |
| 4000 | 6.61 ± 0.01 | 0.079 ± 0.004 | 0.0925 | −25.26 |
| 3000 | 5.42 ± 0.01 | 0.108 ± 0.005 | 0.0884 | −17.44 |
| 2400 | 4.46 ± 0.01 | 0.130 ± 0.007 | 0.0842 | −12.97 |
| 2000 | 3.68 ± 0.01 | 0.158 ± 0.009 | 0.0801 | −10.13 |
| 1700 | 3.08 ± 0.01 | 0.155 ± 0.007 | 0.0763 | −8.10 |
| 1450 | 2.52 ± 0.00 | 0.183 ± 0.009 | 0.0722 | −6.50 |
| 1200 | 1.96 ± 0.00 | 0.201 ± 0.007 | 0.0673 | −4.99 |
| 1119 | 1.76 ± 0.00 | 0.191 ± 0.006 | 0.0652 | −4.53 |
| 1076 | 1.66 ± 0.00 | 0.192 ± 0.005 | 0.0641 | −4.29 |
| 1050 | 1.60 ± 0.00 | 0.189 ± 0.004 | 0.0635 | −4.15 |
| 990 | 1.45 ± 0.00 | 0.191 ± 0.004 | 0.0618 | −3.82 |
| 947 | 1.35 ± 0.00 | 0.201 ± 0.005 | 0.0606 | −3.60 |
| 900 | 1.23 ± 0.00 | 0.200 ± 0.004 | 0.0590 | −3.35 |
| 861 | 1.13 ± 0.00 | 0.195 ± 0.004 | 0.0577 | −3.16 |
| 818 | 1.02 ± 0.00 | 0.203 ± 0.005 | 0.0563 | −2.95 |
| 780 | 0.93 ± 0.00 | 0.194 ± 0.004 | 0.0550 | −2.76 |
| 732 | 0.81 ± 0.00 | 0.205 ± 0.004 | 0.0531 | −2.54 |
| 680 | 0.69 ± 0.00 | 0.194 ± 0.004 | 0.0510 | −2.31 |
| 600 | 0.49 ± 0.00 | 0.195 ± 0.006 | 0.0475 | −1.97 |
| 520 | 0.31 ± 0.00 | 0.170 ± 0.007 | 0.0437 | −1.65 |
| 450 | 0.16 ± 0.00 | 0.162 ± 0.007 | 0.0401 | −1.40 |
| 390 | 0.03 ± 0.00 | 0.153 ± 0.006 | 0.0366 | −1.20 |
| 340 | −0.06 ± 0.00 | 0.135 ± 0.006 | 0.0337 | −1.05 |
| 300 | −0.13 ± 0.00 | 0.135 ± 0.006 | 0.0310 | −0.93 |
| 260 | −0.20 ± 0.00 | 0.124 ± 0.008 | 0.0280 | −0.83 |
| 225 | −0.26 ± 0.00 | 0.119 ± 0.007 | 0.0253 | −0.75 |
| 195 | −0.31 ± 0.00 | 0.134 ± 0.012 | 0.0225 | −0.69 |
| 170 | −0.36 ± 0.00 | 0.128 ± 0.012 | 0.0195 | −0.64 |
| 145 | −0.40 ± 0.00 | 0.110 ± 0.011 | 0.0163 | −0.61 |
| 125 | −0.44 ± 0.00 | 0.097 ± 0.009 | 0.0131 | −0.58 |
| 105 | −0.47 ± 0.00 | 0.088 ± 0.010 | 0.0097 | −0.56 |
| 90 | −0.49 ± 0.00 | 0.045 ± 0.009 | 0.0070 | −0.55 |
| 75 | −0.51 ± 0.00 | 0.034 ± 0.008 | 0.0053 | −0.54 |
| 62 | −0.52 ± 0.00 | 0.009 ± 0.001 | 0.0036 | −0.54 |
| 50 | −0.52 ± 0.00 | 0.009 ± 0.003 | 0.0029 | −0.53 |
| 40 | −0.52 ± 0.00 | 0.005 ± 0.002 | 0.0023 | −0.53 |

Order of Sc/Cr in those boxes. α is the Warren–Cowley parameter of a shell, with its number of neighbours: negative where unlike neighbours are commoner than by chance. The strongest wave's share of the occupations' variance, and the correlation beyond a quarter of the box along each axis (a root mean square), are near 0 without long-range order. Both leave out the order that comes from each element's preference for kinds of site, which the next table has, so they are also 0 in a crystal that is fully ordered in that way
| T (K) | α at 3.49 Å (0.25) | α at 3.63 Å (0.5) | α at 3.82 Å (2.25) | α at 4.05 Å (0.25) | α at 4.54 Å (0.25) | Strongest wave | Far along a | Far along b | Far along c |
| --- | --- | --- | --- | --- | --- | --- | --- | --- | --- |
| 40000 | −0.001 | −0.001 | −0.004 | 0.007 | 0.000 | 0.019 | 0.02 | 0.03 | 0.02 |
| 16000 | −0.005 | −0.005 | −0.010 | 0.007 | −0.006 | 0.019 | 0.03 | 0.03 | 0.03 |
| 9000 | 0.002 | −0.003 | −0.016 | 0.031 | −0.003 | 0.019 | 0.02 | 0.03 | 0.02 |
| 6000 | 0.011 | −0.001 | −0.028 | 0.057 | −0.024 | 0.019 | 0.03 | 0.03 | 0.03 |
| 4000 | 0.019 | −0.010 | −0.048 | 0.106 | −0.055 | 0.018 | 0.02 | 0.02 | 0.02 |
| 3000 | 0.053 | −0.018 | −0.075 | 0.179 | −0.095 | 0.017 | 0.02 | 0.02 | 0.02 |
| 2400 | 0.072 | −0.022 | −0.102 | 0.253 | −0.136 | 0.016 | 0.02 | 0.02 | 0.02 |
| 2000 | 0.111 | −0.033 | −0.124 | 0.322 | −0.191 | 0.016 | 0.02 | 0.02 | 0.02 |
| 1700 | 0.136 | −0.038 | −0.146 | 0.392 | −0.235 | 0.015 | 0.02 | 0.02 | 0.02 |
| 1450 | 0.182 | −0.053 | −0.171 | 0.463 | −0.297 | 0.014 | 0.02 | 0.02 | 0.02 |
| 1200 | 0.237 | −0.062 | −0.198 | 0.539 | −0.379 | 0.014 | 0.02 | 0.02 | 0.02 |
| 1119 | 0.257 | −0.067 | −0.210 | 0.571 | −0.411 | 0.014 | 0.02 | 0.02 | 0.02 |
| 1076 | 0.273 | −0.072 | −0.216 | 0.590 | −0.437 | 0.014 | 0.02 | 0.02 | 0.02 |
| 1050 | 0.286 | −0.072 | −0.221 | 0.597 | −0.445 | 0.013 | 0.02 | 0.02 | 0.02 |
| 990 | 0.310 | −0.077 | −0.229 | 0.625 | −0.479 | 0.013 | 0.02 | 0.02 | 0.02 |
| 947 | 0.329 | −0.081 | −0.236 | 0.640 | −0.501 | 0.013 | 0.02 | 0.02 | 0.02 |
| 900 | 0.354 | −0.083 | −0.246 | 0.663 | −0.530 | 0.013 | 0.02 | 0.02 | 0.02 |
| 861 | 0.373 | −0.086 | −0.253 | 0.682 | −0.557 | 0.013 | 0.02 | 0.02 | 0.02 |
| 818 | 0.396 | −0.088 | −0.261 | 0.703 | −0.586 | 0.012 | 0.02 | 0.02 | 0.02 |
| 780 | 0.420 | −0.090 | −0.268 | 0.719 | −0.610 | 0.012 | 0.02 | 0.02 | 0.02 |
| 732 | 0.451 | −0.093 | −0.277 | 0.743 | −0.647 | 0.012 | 0.02 | 0.02 | 0.02 |
| 680 | 0.492 | −0.092 | −0.289 | 0.769 | −0.684 | 0.012 | 0.02 | 0.02 | 0.02 |
| 600 | 0.553 | −0.095 | −0.308 | 0.811 | −0.747 | 0.012 | 0.02 | 0.02 | 0.02 |
| 520 | 0.631 | −0.089 | −0.327 | 0.850 | −0.809 | 0.011 | 0.02 | 0.02 | 0.02 |
| 450 | 0.698 | −0.081 | −0.345 | 0.885 | −0.863 | 0.011 | 0.02 | 0.01 | 0.01 |
| 390 | 0.762 | −0.072 | −0.361 | 0.919 | −0.907 | 0.011 | 0.02 | 0.01 | 0.01 |
| 340 | 0.811 | −0.061 | −0.370 | 0.939 | −0.932 | 0.011 | 0.02 | 0.01 | 0.01 |
| 300 | 0.850 | −0.052 | −0.378 | 0.958 | −0.955 | 0.012 | 0.02 | 0.02 | 0.02 |
| 260 | 0.898 | −0.038 | −0.384 | 0.975 | −0.974 | 0.013 | 0.03 | 0.02 | 0.02 |
| 225 | 0.923 | −0.031 | −0.386 | 0.986 | −0.985 | 0.016 | 0.04 | 0.02 | 0.02 |
| 195 | 0.950 | −0.021 | −0.384 | 0.992 | −0.992 | 0.019 | 0.06 | 0.02 | 0.02 |
| 170 | 0.967 | −0.015 | −0.380 | 0.996 | −0.996 | 0.022 | 0.09 | 0.02 | 0.02 |
| 145 | 0.982 | −0.009 | −0.372 | 0.999 | −0.999 | 0.027 | 0.12 | 0.03 | 0.03 |
| 125 | 0.989 | −0.005 | −0.364 | 1.000 | −1.000 | 0.031 | 0.15 | 0.03 | 0.03 |
| 105 | 0.995 | −0.002 | −0.354 | 1.000 | −1.000 | 0.036 | 0.19 | 0.04 | 0.03 |
| 90 | 0.997 | −0.001 | −0.346 | 1.000 | −1.000 | 0.041 | 0.21 | 0.03 | 0.04 |
| 75 | 0.999 | 0.000 | −0.342 | 1.000 | −1.000 | 0.044 | 0.23 | 0.03 | 0.05 |
| 62 | 1.000 | 0.000 | −0.338 | 1.000 | −1.000 | 0.048 | 0.24 | 0.04 | 0.05 |
| 50 | 1.000 | 0.000 | −0.337 | 1.000 | −1.000 | 0.049 | 0.24 | 0.04 | 0.05 |
| 40 | 1.000 | 0.000 | −0.335 | 1.000 | −1.000 | 0.049 | 0.25 | 0.04 | 0.05 |

The three sizes side by side, as 4×4×2 / 6×4×4 / 6×6×6 cells, with about 2667 / 347 / 90 kept sweeps at each temperature. A larger box whose energy stays above a smaller one's may have fallen out of equilibrium, and its entropy is then too high
| T (K) | Energy (meV/atom) | Heat capacity (k per shared site) | Strongest wave of Sc/Cr |
| --- | --- | --- | --- |
| 40000 | 10.82 / 10.84 / 10.79 | 0.00 / 0.00 / 0.00 | 0.10 / 0.04 / 0.02 |
| 16000 | 10.07 / 10.06 / 10.05 | 0.01 / 0.01 / 0.01 | 0.10 / 0.04 / 0.02 |
| 9000 | 9.06 / 9.10 / 9.08 | 0.02 / 0.02 / 0.02 | 0.10 / 0.04 / 0.02 |
| 6000 | 7.99 / 8.02 / 8.01 | 0.04 / 0.04 / 0.04 | 0.10 / 0.04 / 0.02 |
| 4000 | 6.58 / 6.59 / 6.61 | 0.08 / 0.08 / 0.08 | 0.09 / 0.04 / 0.02 |
| 3000 | 5.37 / 5.43 / 5.42 | 0.11 / 0.12 / 0.11 | 0.09 / 0.04 / 0.02 |
| 2400 | 4.43 / 4.44 / 4.46 | 0.14 / 0.14 / 0.13 | 0.09 / 0.03 / 0.02 |
| 2000 | 3.68 / 3.69 / 3.68 | 0.16 / 0.17 / 0.16 | 0.08 / 0.03 / 0.02 |
| 1700 | 3.07 / 3.06 / 3.08 | 0.18 / 0.16 / 0.16 | 0.08 / 0.03 / 0.02 |
| 1450 | 2.52 / 2.52 / 2.52 | 0.19 / 0.18 / 0.18 | 0.07 / 0.03 / 0.01 |
| 1200 | 1.94 / 1.95 / 1.96 | 0.19 / 0.18 / 0.20 | 0.07 / 0.03 / 0.01 |
| 1119 | 1.75 / 1.75 / 1.76 | 0.20 / 0.19 / 0.19 | 0.07 / 0.03 / 0.01 |
| 1076 | 1.64 / 1.66 / 1.66 | 0.19 / 0.20 / 0.19 | 0.07 / 0.03 / 0.01 |
| 1050 | 1.58 / 1.59 / 1.60 | 0.20 / 0.20 / 0.19 | 0.07 / 0.03 / 0.01 |
| 990 | 1.44 / 1.45 / 1.45 | 0.20 / 0.19 / 0.19 | 0.07 / 0.03 / 0.01 |
| 947 | 1.33 / 1.34 / 1.35 | 0.20 / 0.20 / 0.20 | 0.06 / 0.03 / 0.01 |
| 900 | 1.21 / 1.22 / 1.23 | 0.20 / 0.20 / 0.20 | 0.06 / 0.03 / 0.01 |
| 861 | 1.12 / 1.13 / 1.13 | 0.20 / 0.20 / 0.20 | 0.06 / 0.03 / 0.01 |
| 818 | 1.01 / 1.02 / 1.02 | 0.20 / 0.20 / 0.20 | 0.06 / 0.03 / 0.01 |
| 780 | 0.92 / 0.93 / 0.93 | 0.20 / 0.20 / 0.19 | 0.06 / 0.02 / 0.01 |
| 732 | 0.80 / 0.81 / 0.81 | 0.20 / 0.20 / 0.20 | 0.06 / 0.02 / 0.01 |
| 680 | 0.67 / 0.68 / 0.69 | 0.19 / 0.19 / 0.19 | 0.06 / 0.02 / 0.01 |
| 600 | 0.48 / 0.49 / 0.49 | 0.19 / 0.19 / 0.19 | 0.06 / 0.02 / 0.01 |
| 520 | 0.30 / 0.31 / 0.31 | 0.18 / 0.18 / 0.17 | 0.05 / 0.02 / 0.01 |
| 450 | 0.15 / 0.15 / 0.16 | 0.17 / 0.17 / 0.16 | 0.05 / 0.02 / 0.01 |
| 390 | 0.02 / 0.03 / 0.03 | 0.16 / 0.16 / 0.15 | 0.05 / 0.02 / 0.01 |
| 340 | −0.07 / −0.06 / −0.06 | 0.15 / 0.15 / 0.14 | 0.05 / 0.02 / 0.01 |
| 300 | −0.15 / −0.14 / −0.13 | 0.15 / 0.14 / 0.14 | 0.05 / 0.02 / 0.01 |
| 260 | −0.22 / −0.21 / −0.20 | 0.14 / 0.13 / 0.12 | 0.06 / 0.02 / 0.01 |
| 225 | −0.28 / −0.26 / −0.26 | 0.14 / 0.14 / 0.12 | 0.06 / 0.03 / 0.02 |
| 195 | −0.33 / −0.32 / −0.31 | 0.14 / 0.14 / 0.13 | 0.07 / 0.03 / 0.02 |
| 170 | −0.38 / −0.36 / −0.36 | 0.15 / 0.14 / 0.13 | 0.08 / 0.04 / 0.02 |
| 145 | −0.42 / −0.40 / −0.40 | 0.13 / 0.14 / 0.11 | 0.09 / 0.05 / 0.03 |
| 125 | −0.45 / −0.44 / −0.44 | 0.14 / 0.14 / 0.10 | 0.10 / 0.06 / 0.03 |
| 105 | −0.49 / −0.47 / −0.47 | 0.12 / 0.13 / 0.09 | 0.11 / 0.07 / 0.04 |
| 90 | −0.51 / −0.50 / −0.49 | 0.08 / 0.07 / 0.04 | 0.12 / 0.07 / 0.04 |
| 75 | −0.52 / −0.51 / −0.51 | 0.04 / 0.07 / 0.03 | 0.10 / 0.08 / 0.04 |
| 62 | −0.52 / −0.52 / −0.52 | 0.03 / 0.02 / 0.01 | 0.13 / 0.09 / 0.05 |
| 50 | −0.53 / −0.52 / −0.52 | 0.01 / 0.01 / 0.01 | 0.13 / 0.09 / 0.05 |
| 40 | −0.53 / −0.53 / −0.52 | 0.00 / 0.00 / 0.00 | 0.13 / 0.09 / 0.05 |
